# Optical properties: Li4Fe2SnBr14, polymorph F3

The nominal charges in Li4Fe2SnBr14 are Li +1, Fe +3, Sn +4 and Br -1.

Optical properties of Li4Fe2SnBr14 in polymorph F3
Structure: S18 (C2/m), 21 atoms, standing for 100% of the weight at 300 K
That share includes any other orderings that were assigned to it
Spins: parallel, the lowest order found in this cell; U − J: Fe 2.2 eV, as calculated in VASP for this composition, chosen within the range tried to match HSE06's moment
Method: independent electrons in r²SCAN+rVV10+U, shifted by 0.72 eV to HSE06's gap
Left out: excitons, local fields (not in the ±; a field response has them), transitions that need a phonon, spin–orbit coupling in the spectrum, bands over 30 eV up, transitions within an open shell
Not in the ±: the shift gives a least direct gap of 2.61 eV, above HSE06's own 2.51 at its few points (S18 (C2/m))



VASP, static dielectric tensor before the shift
     E(ev)        X           Y           Z          XY          YZ          ZX
    0.000000    4.706620    4.624646    4.407192   -0.000000   -0.000000    0.063325

VASP, HSE06's levels at the band edges (eV)
 spin component 1
 k-point     1 :       0.0000    0.0000    0.0000
  band No.  band energies     occupation
     82      -0.5280      1.00000
     83      -0.3860      1.00000
     84       2.6864      0.00000
     85       5.8362      0.00000
 spin component 2
 k-point     4 :       0.5000    0.5000    0.0000
  band No.  band energies     occupation
     72      -0.6504      1.00000
     73      -0.6337      1.00000
     74       2.0977      0.00000
     75       2.1019      0.00000

Direct transitions in r²SCAN+rVV10+U, with oscillator strengths f along x, y, z
lowest: 1.898 eV at Γ in spin 2, (Br p 98%) → (Fe d 92%), f = 0.1091, 0.0000, 0.0648

First and highest prominent peaks of the mean ε₂ below 13 eV
3.42 eV: 3.21, Br p → Fe d 63% and Br p → Br p 25%
8.28 eV: 4.46, Br p → Sn p 26% and Br p → Br p 22%
10.30 eV: 5.83, Br p → Br d 34% and Br p → Br p 23%

Gap within each spin, in r²SCAN+U and in HSE06, both at 500 eV on a 2×2×1 mesh plus the band edges' points, with no rVV10 (eV)
spin 1: 2.28, 2.97
spin 2: 1.89, 2.49

Highest prominent peak of the loss function below 25 eV
23.3 eV: 2.24
the last 2 eV aren't reliable (no local fields, and the bands are running out)

Colour of daylight after 10 µm (CIELAB)
after the shift: L* 99, a* -26, b* 77
with no shift: L* 14, a* 53, b* 23

Values (± is the change between k-meshes, and at least the last digit; the spectrum's two meshes share their count along a₃)
Gap in r²SCAN+rVV10+U (eV): 1.77
Gap in HSE06 (eV): 2.48 ± 0.21
Least direct gap after the shift (eV): 2.61 ± 0.21
Gap in HSE06 with r²SCAN+U's spin–orbit change (eV): 2.43 ± 0.21
Mean electronic permittivity after the shift: 4.18 ± 0.09
Most that the missing bands could add to it, by the sum rule: 0.08
Mean permittivity with no shift: 4.58
Mean index at 589 nm: 2.194 ± 0.051
Birefringence at 589 nm without local fields: 0.100 ± 0.012
Energy at which absorption first reaches 1 per µm (eV): 2.68 ± 0.21
Absorption 0.5 eV above the least direct gap (1/µm): 13.5 ± 0.8
Ideal solar efficiency of a 500 nm film (%): 8.6 ± 2.9
Solar limit of a perfect absorber with the same gap (%): 12.9 ± 3.9

VASP, HSE06's levels at its least direct gap (eV)
 spin component 2
 k-point     1 :       0.0000    0.0000    0.0000
  band No.  band energies     occupation
     72      -0.5142      1.00000
     73      -0.3951      1.00000
     74       2.1191      0.00000
     75       2.1573      0.00000
gap: 2.1191 − (−0.3951) = 2.514





Wall time and hardware
r²SCAN+rVV10+U and its dielectric function on each mesh, in VASP at 600 eV, 21 atoms of S18 (C2/m): 22 min in all on a machine of 60 CPU cores
r²SCAN+U, self-consistent (for HSE06's gap), in VASP at 500 eV, 21 atoms of S18 (C2/m), 4 k-points, 105 bands: 77 s on 60 CPU cores (Intel(R) Xeon(R) Processor)
r²SCAN+U, continued with the band edges' points (for HSE06's gap), in VASP at 500 eV, 21 atoms of S18 (C2/m), 4 k-points, 105 bands: 48 s on 60 CPU cores (Intel(R) Xeon(R) Processor)
HSE06, self-consistent from converged r²SCAN+U orbitals (for HSE06's gap), in VASP at 500 eV, 21 atoms of S18 (C2/m), 4 k-points, 90 bands: 138 s on 60 CPU cores (Intel(R) Xeon(R) Processor)
r²SCAN+U, self-consistent (for the error bar of HSE06's gap), in VASP at 500 eV, 21 atoms of S18 (C2/m), 1 k-point, 105 bands: 48 s on 60 CPU cores (Intel(R) Xeon(R) Processor)
r²SCAN+U, continued with the band edges' points (for the error bar of HSE06's gap), in VASP at 500 eV, 21 atoms of S18 (C2/m), 1 k-point, 105 bands: 41 s on 60 CPU cores (Intel(R) Xeon(R) Processor)
HSE06, self-consistent from converged r²SCAN+U orbitals (for the error bar of HSE06's gap), in VASP at 500 eV, 21 atoms of S18 (C2/m), 1 k-point, 120 bands: 59 s on 60 CPU cores (Intel(R) Xeon(R) Processor)
r²SCAN+U without and with spin–orbit coupling, in VASP at 500 eV, 21 atoms of S18 (C2/m): 18 min in all on a machine of 60 CPU cores

Further known sources of error: the limited number of empty bands.
